# A search for the first reaction for F1-34: BaSrMo3PbO9

Its self-consistent runs, the preliminary ones and those for corrections included. Energies and band edges depend on the cutoff and k-points, and different programs and functionals share no zero
| Program | Functional | Cutoff (eV) | Cell | Å³/atom | k-points | Energy (eV) | Pressure (GPa) | Largest force (eV/Å) |
| --- | --- | --- | --- | --- | --- | --- | --- | --- |
| VASP | r2scan+rvv10 (spin) | 500 | Ba2Mo2O8 | 16.756 | 8 | −187.63380 |  | 0.0390 |
| VASP | r2scan+rvv10 | 600 | Ba2Mo2O8 | 16.477 | 5 | −187.66086 | −0.050 | 0.0133 |
| VASP | r2scan+rvv10 | 600 | Ba2Mo2O8 | 16.477 | 24 | −187.66140 | −0.041 | 0.0127 |
| VASP | r2scan+rvv10 (spin) | 500 | Sr4Mo20O32 | 11.743 | 6 | −919.89858 |  | 0.4016 |
| VASP | r2scan+rvv10 | 600 | Sr4Mo20O32 | 11.549 | 6 | −920.15971 | 0.028 | 0.0379 |
| VASP | r2scan+rvv10 | 600 | Sr4Mo20O32 | 11.549 | 22 | −920.16149 | 0.002 | 0.0405 |
| VASP | r2scan+rvv10 (spin) | 500 | Sr4Mo20O32 | 11.549 | 9 | −920.11505 |  | 0.0566 |
| VASP | r2scan+rvv10 | 500 | Sr4Mo20O32 | 11.549 | 9 | −920.11506 |  | 0.0590 |
| VASP | r2scan+rvv10 | 600 | Sr4Mo20O32 | 11.549 | 14 | −920.16128 | 0.003 | 0.0406 |
| VASP | r2scan+rvv10 (spin) | 500 | Sr2Mo2O8 | 14.609 | 14 | −172.21588 |  | 0.2178 |
| VASP | r2scan+rvv10 | 600 | Sr2Mo2O8 | 14.387 | 8 | −172.25520 | 0.133 | 0.0395 |
| VASP | r2scan+rvv10 | 600 | Sr2Mo2O8 | 14.387 | 44 | −172.25638 | 0.126 | 0.0397 |
| VASP | r2scan+rvv10 (spin) | 500 | Mo4O8 | 10.994 | 15 | −178.68753 |  | 0.0828 |
| VASP | r2scan+rvv10 | 600 | Mo4O8 | 10.892 | 26 | −178.70327 | 0.085 | 0.0277 |
| VASP | r2scan+rvv10 (spin) | 500 | Mo4O8 | 10.892 | 33 | −178.69030 |  | 0.0946 |
| VASP | r2scan+rvv10 | 500 | Mo4O8 | 10.892 | 33 | −178.69030 |  | 0.0956 |
| VASP | r2scan+rvv10 (spin) | 500 | Mo4O8 | 10.892 | 33 | −178.69028 |  | 0.0954 |
| VASP | r2scan+rvv10 (spin) | 500 | Mo4O8 | 10.892 | 33 | −178.69031 |  | 0.0968 |
| VASP | r2scan+rvv10 | 600 | Mo4O8 | 10.892 | 108 | −178.70754 | 0.077 | 0.1008 |
| VASP | r2scan+rvv10 (spin) | 500 | Re24Mo5 | 15.180 | 4 | −1426.47902 |  | 0.2404 |
| VASP | r2scan+rvv10 | 600 | Re24Mo5 | 15.059 | 4 | −1426.83970 | 0.002 | 0.0061 |
| VASP | r2scan+rvv10 (spin) | 500 | Re24Mo5 | 15.059 | 8 | −1426.44970 |  | 0.0376 |
| VASP | r2scan+rvv10 | 500 | Re24Mo5 | 15.059 | 8 | −1426.44973 |  | 0.0390 |
| VASP | r2scan+rvv10 | 600 | Re24Mo5 | 15.059 | 10 | −1426.73277 | −0.004 | 0.0754 |
| VASP | r2scan+rvv10 (spin) | 500 | Ba3Sr1Mo4O16 | 16.220 | 10 | −367.44227 |  | 0.1132 |
| VASP | r2scan+rvv10 | 600 | Ba3Sr1Mo4O16 | 15.952 | 7 | −367.50173 | −0.049 | 0.0254 |
| VASP | r2scan+rvv10 | 600 | Ba3Sr1Mo4O16 | 15.952 | 36 | −367.50181 | −0.061 | 0.0257 |
